# A search for the voltage window for S3: Sc5Sb2H21

Its self-consistent runs, the preliminary ones and those for corrections included. Energies and band edges depend on the cutoff and k-points, and different programs and functionals share no zero
| Program | Functional | Cutoff (eV) | Cell | Å³/atom | k-points | Energy (eV) | Pressure (GPa) | Largest force (eV/Å) |
| --- | --- | --- | --- | --- | --- | --- | --- | --- |
| VASP | r2scan+rvv10 (spin) | 500 | H2 | 11.780 | 30 | −6.81535 |  | 0.0908 |
| VASP | r2scan+rvv10 | 600 | H2 | 12.342 | 18 | −6.82594 | −0.005 | 0.0026 |
| VASP | r2scan+rvv10 | 600 | H2 | 92.855 | 18 | −6.81724 | 0.263 | 0.1969 |
| VASP | r2scan+rvv10 | 600 | H2 | 10.024 | 6 | −6.82727 | 0.051 | 0.0309 |
| VASP | r2scan+rvv10 | 600 | H2 | 13.000 | 22 | −6.82578 | −0.004 | 0.0021 |
| VASP | r2scan+rvv10 | 600 | H2 | 12.381 | 18 | −6.82589 | 0.002 | 0.0013 |
| VASP | r2scan+rvv10 | 600 | H2 | 12.381 | 75 | −6.82587 | −0.187 | 0.0012 |
| VASP | r2scan+rvv10 (spin) | 500 | Sc6H18 | 7.452 | 7 | −157.78281 |  | 0.0517 |
| VASP | r2scan+rvv10 | 600 | Sc6H18 | 7.340 | 7 | −157.91854 | −0.008 | 0.0097 |
| VASP | r2scan+rvv10 | 600 | Sc6H18 | 7.340 | 24 | −157.90860 | −0.092 | 0.0349 |
| VASP | r2scan+rvv10 | 600 | Sc6H18 | 7.340 | 42 | −157.91564 | −0.067 | 0.0222 |
| VASP | r2scan+rvv10 (spin) | 500 | Li12Sb6 | 19.940 | 6 | −212.69031 |  | 0.4125 |
| VASP | r2scan+rvv10 | 600 | Li12Sb6 | 19.323 | 6 | −212.97739 | −0.004 | 0.0316 |
| VASP | r2scan+rvv10 | 600 | Li12Sb6 | 19.323 | 12 | −212.57851 | 0.073 | 0.0191 |
| VASP | r2scan+rvv10 | 600 | Li12Sb6 | 19.323 | 20 | −212.50366 | 0.114 | 0.0398 |
| VASP | r2scan+rvv10 | 600 | Li12Sb6 | 19.417 | 20 | −212.53076 | −0.010 | 0.0097 |
| VASP | r2scan+rvv10 (spin) | 500 | Sc6H18 | 7.458 | 8 | −157.75740 |  | 0.0726 |
| VASP | r2scan+rvv10 | 600 | Sc6H18 | 7.334 | 8 | −157.90394 | 0.070 | 0.0066 |
| VASP | r2scan+rvv10 | 600 | Sc6H18 | 7.334 | 28 | −157.92438 | −0.020 | 0.0293 |
| VASP | r2scan+rvv10 | 600 | Sc6H18 | 7.334 | 15 | −157.91675 | 0.012 | 0.0201 |
| VASP | r2scan+rvv10 | 600 | Sc6H18 | 7.334 | 32 | −157.92174 | 0.005 | 0.0222 |
